# A shear to the peak of the stress for S1: GdTlSnS4

Its self-consistent runs, the preliminary ones and those for corrections included. Energies and band edges depend on the cutoff and k-points, and different programs and functionals share no zero. A gap that is reported also takes in k-points off these meshes
| Program | Functional | Cutoff (eV) | Cell | Å³/atom | k-points | Energy (eV) | Band edges on its mesh (eV) | Pressure (GPa) | Largest force (eV/Å) |
| --- | --- | --- | --- | --- | --- | --- | --- | --- | --- |
| Our DFT code | r2scan+rvv10 (spin) | 500 | Tl4Gd4Sn4S16 | 24.249 | 8 | −121860.20080 | 7.5906 8.8014 | 0.074 | 0.1288 |
| Our DFT code | r2scan+rvv10 (spin) | 500 | Tl4Gd4Sn4S16 | 24.254 | 8 | −121860.21143 | 7.5866 8.7894 | 0.001 | 0.0025 |
| Our DFT code | r2scan+rvv10 (spin) | 500 | Tl4Gd4Sn4S16 | 24.254 | 18 | −121860.21905 | 7.5863 8.7888 | −0.004 | 0.0039 |
| Our DFT code | r2scan+rvv10 (spin) | 500 | Tl4Gd4Sn4S16 | 24.254 | 11 | −121860.21637 | 7.5879 8.7915 | −0.014 | 0.0013 |
| Our DFT code | r2scan+rvv10 (spin) | 500 | Tl4Gd4Sn4S16 | 24.497 | 11 | −121860.19813 | 7.4643 8.6690 | −0.487 | 0.0011 |
| Our DFT code | r2scan+rvv10 (spin) | 500 | Tl4Gd4Sn4S16 | 24.497 | 11 | −121860.19276 | 7.4649 8.5990 | −0.563 | 0.0006 |
| Our DFT code | r2scan+rvv10 (spin) | 500 | Tl4Gd4Sn4S16 | 24.497 | 11 | −121860.20182 | 7.4366 8.6730 | −0.383 | 0.0017 |
| Our DFT code | r2scan+rvv10 (spin) | 500 | Tl4Gd4Sn4S16 | 24.243 | 11 | −121860.21642 | 7.5956 8.7968 | 0.002 | 0.0010 |
| Our DFT code | r2scan+rvv10 (spin) | 500 | Tl4Gd4Sn4S16 | 24.210 | 11 | −121860.16323 | 7.6431 8.8295 | 0.028 | 0.0020 |
| Our DFT code | r2scan+rvv10 (spin) | 500 | Tl4Gd4Sn4S16 | 24.206 | 11 | −121860.16543 | 7.6578 8.8241 | −0.013 | 0.0014 |
| Our DFT code | r2scan+rvv10 (spin) | 500 | Tl4Gd4Sn4S16 | 24.197 | 11 | −121860.16546 | 7.6642 8.8282 | 0.001 | 0.0018 |
| Our DFT code | r2scan+rvv10 (spin) | 500 | Tl4Gd4Sn4S16 | 24.134 | 11 | −121859.96527 | 7.8047 8.8454 | 0.082 | 0.0024 |
| Our DFT code | r2scan+rvv10 (spin) | 500 | Tl4Gd4Sn4S16 | 24.178 | 11 | −121859.96571 | 7.7746 8.8195 | 0.002 | 0.0013 |
| Our DFT code | r2scan+rvv10 (spin) | 500 | Tl4Gd4Sn4S16 | 24.158 | 11 | −121859.66430 | 7.9215 8.7469 | 0.097 | 0.0007 |
| Our DFT code | r2scan+rvv10 (spin) | 500 | Tl4Gd4Sn4S16 | 24.158 | 21 | −121859.66479 | 7.9250 8.7470 | 0.098 | 0.0018 |
| Our DFT code | r2scan+rvv10 (spin) | 500 | Tl4Gd4Sn4S16 | 24.205 | 21 | −121859.66585 | 7.8966 8.7170 | 0.001 | 0.0017 |
| Our DFT code | r2scan+rvv10 (spin) | 500 | Tl4Gd4Sn4S16 | 24.231 | 21 | −121859.25631 | 7.9611 8.6519 | 0.183 | 0.0011 |
| Our DFT code | r2scan+rvv10 (spin) | 500 | Tl4Gd4Sn4S16 | 24.378 | 21 | −121859.25843 | 7.8620 8.5792 | 0.008 | 0.0022 |
| Our DFT code | r2scan+rvv10 (spin) | 500 | Tl4Gd4Sn4S16 | 24.393 | 21 | −121859.25839 | 7.8511 8.5755 | 0.002 | 0.0023 |
| Our DFT code | r2scan+rvv10 (spin) | 500 | Tl4Gd4Sn4S16 | 24.582 | 21 | −121858.86216 | 7.9124 8.4693 | 0.926 | 0.0017 |
| Our DFT code | r2scan+rvv10 (spin) | 500 | Tl4Gd4Sn4S16 | 25.254 | 21 | −121858.99856 | 7.4327 8.1713 | 0.449 | 0.0020 |
| Our DFT code | r2scan+rvv10 (spin) | 500 | Tl4Gd4Sn4S16 | 25.879 | 21 | −121859.15170 | 6.9305 7.9897 | 0.216 | 0.0012 |
| Our DFT code | r2scan+rvv10 (spin) | 500 | Tl4Gd4Sn4S16 | 26.442 | 11 | −121859.21758 | 6.4960 7.7879 | −0.023 | 0.0016 |
| Our DFT code | r2scan+rvv10 (spin) | 500 | Tl4Gd4Sn4S16 | 26.594 | 11 | −121859.22104 | 6.3846 7.7322 | −0.059 | 0.0006 |
| Our DFT code | r2scan+rvv10 (spin) | 500 | Tl4Gd4Sn4S16 | 26.584 | 11 | −121859.22072 | 6.3878 7.7369 | −0.037 | 0.0013 |
| Our DFT code | r2scan+rvv10 (spin) | 500 | Tl4Gd4Sn4S16 | 26.565 | 11 | −121859.22033 | 6.3956 7.7461 | −0.008 | 0.0013 |
| Our DFT code | r2scan+rvv10 (spin) | 500 | Tl4Gd4Sn4S16 | 26.557 | 11 | −121859.22029 | 6.3995 7.7497 | 0.001 | 0.0009 |
| Our DFT code | r2scan+rvv10 (spin) | 500 | Tl4Gd4Sn4S16 | 24.299 | 21 | −121859.47900 | 7.8818 8.6446 | −0.025 | 0.0012 |
| Our DFT code | r2scan+rvv10 (spin) | 500 | Tl4Gd4Sn4S16 | 24.281 | 21 | −121859.47933 | 7.8939 8.6539 | −0.001 | 0.0018 |
| Our DFT code | r2scan+rvv10 (spin) | 500 | Tl4Gd4Sn4S16 | 24.487 | 21 | −121859.05265 | 7.8704 8.5219 | 0.604 | 0.0009 |
| Our DFT code | r2scan+rvv10 (spin) | 500 | Tl4Gd4Sn4S16 | 24.855 | 21 | −121859.08899 | 7.6798 8.3303 | 0.272 | 0.0017 |
| Our DFT code | r2scan+rvv10 (spin) | 500 | Tl4Gd4Sn4S16 | 25.575 | 21 | −121859.20071 | 7.1934 8.0988 | 0.006 | 0.0019 |
| Our DFT code | r2scan+rvv10 (spin) | 500 | Tl4Gd4Sn4S16 | 26.300 | 21 | −121859.26129 | 6.6499 7.7954 | −0.439 | 0.0018 |
| Our DFT code | r2scan+rvv10 (spin) | 500 | Tl4Gd4Sn4S16 | 26.341 | 11 | −121859.28763 | 6.5550 7.8175 | −0.209 | 0.0014 |
| Our DFT code | r2scan+rvv10 (spin) | 500 | Tl4Gd4Sn4S16 | 26.239 | 11 | −121859.29000 | 6.5884 7.8726 | −0.000 | 0.0015 |
| Our DFT code | r2scan+rvv10 (spin) | 500 | Tl4Gd4Sn4S16 | 26.242 | 11 | −121859.28970 | 6.5844 7.8700 | 0.002 | 0.0017 |
| Our DFT code | r2scan+rvv10 (spin) | 500 | Tl4Gd4Sn4S16 | 24.337 | 21 | −121859.37285 | 7.8757 8.6148 | −0.008 | 0.0008 |
| Our DFT code | r2scan+rvv10 (spin) | 500 | Tl4Gd4Sn4S16 | 24.449 | 21 | −121859.15125 | 7.8406 8.5458 | 0.434 | 0.0012 |
| Our DFT code | r2scan+rvv10 (spin) | 500 | Tl4Gd4Sn4S16 | 24.674 | 21 | −121859.16904 | 7.7213 8.4180 | 0.136 | 0.0024 |
| Our DFT code | r2scan+rvv10 (spin) | 500 | Tl4Gd4Sn4S16 | 24.834 | 21 | −121859.17378 | 7.6374 8.3362 | 0.023 | 0.0022 |
| Our DFT code | r2scan+rvv10 (spin) | 500 | Tl4Gd4Sn4S16 | 24.992 | 21 | −121859.17579 | 7.5629 8.2635 | −0.006 | 0.0017 |
| Our DFT code | r2scan+rvv10 (spin) | 500 | Tl4Gd4Sn4S16 | 25.503 | 21 | −121859.26303 | 7.2229 8.1344 | −0.015 | 0.0013 |
| Our DFT code | r2scan+rvv10 (spin) | 500 | Tl4Gd4Sn4S16 | 26.160 | 21 | −121859.30999 | 6.7119 7.8547 | −0.370 | 0.0020 |
| Our DFT code | r2scan+rvv10 (spin) | 500 | Tl4Gd4Sn4S16 | 26.162 | 11 | −121859.32401 | 6.6516 7.8896 | −0.155 | 0.0010 |
| Our DFT code | r2scan+rvv10 (spin) | 500 | Tl4Gd4Sn4S16 | 26.075 | 11 | −121859.32460 | 6.6881 7.9355 | −0.004 | 0.0019 |
| Our DFT code | r2scan+rvv10 (spin) | 500 | Tl4Gd4Sn4S16 | 26.076 | 11 | −121859.32430 | 6.6845 7.9337 | 0.002 | 0.0012 |
